# A search for the first reaction for S15: CsRbZn3AuH9

Its self-consistent runs, the preliminary ones and those for corrections included. Energies and band edges depend on the cutoff and k-points, and different programs and functionals share no zero
| Program | Functional | Cutoff (eV) | Cell | Å³/atom | k-points | Energy (eV) | Pressure (GPa) | Largest force (eV/Å) |
| --- | --- | --- | --- | --- | --- | --- | --- | --- |
| VASP | r2scan+rvv10 (spin) | 500 | H2 | 11.780 | 30 | −6.81535 |  | 0.0908 |
| VASP | r2scan+rvv10 | 600 | H2 | 12.342 | 18 | −6.82594 | −0.005 | 0.0026 |
| VASP | r2scan+rvv10 | 600 | H2 | 92.853 | 18 | −6.81724 | 0.263 | 0.1970 |
| VASP | r2scan+rvv10 | 600 | H2 | 10.101 | 6 | −6.82785 | 0.044 | 0.0342 |
| VASP | r2scan+rvv10 | 600 | H2 | 13.250 | 22 | −6.82557 | −0.003 | 0.0006 |
| VASP | r2scan+rvv10 | 600 | H2 | 12.751 | 18 | −6.82581 | 0.001 | 0.0002 |
| VASP | r2scan+rvv10 | 600 | H2 | 12.751 | 75 | −6.82582 | −0.203 | 0.0001 |
| VASP | r2scan+rvv10 (spin) | 500 | Zn6Au4 | 15.357 | 12 | −250.88406 |  | 0.2049 |
| VASP | r2scan+rvv10 | 600 | Zn6Au4 | 15.149 | 18 | −250.81950 | 0.126 | 0.0300 |
| VASP | r2scan+rvv10 (spin) | 500 | Zn6Au4 | 15.149 | 42 | −250.74490 |  | 0.0258 |
| VASP | r2scan+rvv10 | 500 | Zn6Au4 | 15.149 | 42 | −250.74490 |  | 0.0261 |
| VASP | r2scan+rvv10 | 600 | Zn6Au4 | 15.149 | 62 | −250.75302 | 0.156 | 0.0251 |
| VASP | r2scan+rvv10 (spin) | 500 | Zn24Au8 | 15.186 | 4 | −605.14151 |  | 0.0477 |
| VASP | r2scan+rvv10 | 600 | Zn24Au8 | 14.943 | 4 | −605.22651 | −0.017 | 0.0002 |
| VASP | r2scan+rvv10 (spin) | 500 | Zn24Au8 | 14.943 | 8 | −604.91737 |  | 0.0356 |
| VASP | r2scan+rvv10 | 500 | Zn24Au8 | 14.943 | 8 | −604.91742 |  | 0.0463 |
| VASP | r2scan+rvv10 | 600 | Zn24Au8 | 14.943 | 10 | −604.88325 | 0.035 | 0.0288 |
| VASP | r2scan+rvv10 (spin) | 500 | Cs8Zn4H16 | 21.334 | 6 | −308.59386 |  | 0.0686 |
| VASP | r2scan+rvv10 | 600 | Cs8Zn4H16 | 20.530 | 5 | −308.68716 | 0.014 | 0.0182 |
| VASP | r2scan+rvv10 | 600 | Cs8Zn4H16 | 20.530 | 16 | −308.68781 | −0.027 | 0.0184 |
| VASP | r2scan+rvv10 (spin) | 500 | Rb8Zn4H16 | 18.449 | 6 | −224.79964 |  | 0.0462 |
| VASP | r2scan+rvv10 | 600 | Rb8Zn4H16 | 17.892 | 5 | −224.88211 | 0.050 | 0.0058 |
| VASP | r2scan+rvv10 | 600 | Rb8Zn4H16 | 17.892 | 16 | −224.88137 | 0.030 | 0.0072 |
| VASP | r2scan+rvv10 | 600 | C1O2 | 650.000 | 1 | −25.19194 | −0.000 | 0.0065 |
| VASP | r2scan+rvv10 | 600 | C1O2 | 650.000 | 1 | −25.19194 | −0.000 | 0.0066 |
| VASP | r2scan+rvv10 (spin) | 500 | C4O8 | 17.268 | 4 | −101.83379 |  | 0.3835 |
| VASP | r2scan+rvv10 | 600 | C4O8 | 13.412 | 4 | −102.13508 | −0.073 | 0.0234 |
| VASP | r2scan+rvv10 | 600 | C4O8 | 13.446 | 4 | −102.13466 | −0.009 | 0.0006 |
| VASP | r2scan+rvv10 | 600 | C4O8 | 13.446 | 15 | −102.13500 | −0.185 | 0.0004 |
| VASP | r2scan+rvv10 (spin) | 500 | C4O8 | 14.733 | 6 | −102.00402 |  | 0.3249 |
| VASP | r2scan+rvv10 | 600 | C4O8 | 13.441 | 4 | −102.13432 | −0.039 | 0.0099 |
| VASP | r2scan+rvv10 | 600 | C4O8 | 13.441 | 15 | −102.13514 | −0.208 | 0.0097 |
| VASP | r2scan+rvv10 (spin) | 500 | C2O4 | 14.759 | 18 | −50.96311 |  | 0.3321 |
| VASP | r2scan+rvv10 | 600 | C2O4 | 13.429 | 15 | −51.01568 | −0.078 | 0.0307 |
| VASP | r2scan+rvv10 | 600 | C2O4 | 13.429 | 60 | −51.01582 | −0.233 | 0.0301 |
| VASP | r2scan+rvv10 (spin) | 500 | H4C1 | 12.185 | 10 | −24.72815 |  | 0.0042 |
| VASP | r2scan+rvv10 | 600 | H4C1 | 9.029 | 8 | −24.77863 | 0.010 | 0.0042 |
| VASP | r2scan+rvv10 | 600 | H4C1 | 8.974 | 8 | −24.77878 | −0.002 | 0.0001 |
| VASP | r2scan+rvv10 | 600 | H4C1 | 8.974 | 29 | −24.77927 | −0.202 | 0.0008 |
| VASP | r2scan+rvv10 (spin) | 500 | Rb2H6O4 | 11.527 | 12 | −91.14577 |  | 0.1233 |
| VASP | r2scan+rvv10 | 600 | Rb2H6O4 | 11.141 | 10 | −91.17841 | 0.030 | 0.0304 |
| VASP | r2scan+rvv10 | 600 | Rb2H6O4 | 11.141 | 37 | −91.17956 | −0.090 | 0.0305 |
| VASP | r2scan+rvv10 (spin) | 500 | Zn8Au4 | 15.379 | 12 | −267.85644 |  | 0.1473 |
| VASP | r2scan+rvv10 | 600 | Zn8Au4 | 15.085 | 16 | −267.98339 | −0.181 | 0.0152 |
| VASP | r2scan+rvv10 (spin) | 500 | Zn8Au4 | 15.085 | 36 | −267.97561 |  | 0.0304 |
| VASP | r2scan+rvv10 | 500 | Zn8Au4 | 15.085 | 36 | −267.97561 |  | 0.0326 |
| VASP | r2scan+rvv10 | 600 | Zn8Au4 | 15.085 | 56 | −267.93053 | −0.253 | 0.0362 |
| VASP | r2scan+rvv10 | 600 | O1H2 | 650.000 | 1 | −15.06425 | −0.002 | 0.0013 |
| VASP | r2scan+rvv10 | 600 | O1H2 | 650.000 | 1 | −15.06427 | −0.002 | 0.0012 |
| VASP | r2scan+rvv10 (spin) | 500 | H24O12 | 7.553 | 6 | −189.25167 |  | 0.1471 |
| VASP | r2scan+rvv10 | 600 | H24O12 | 7.623 | 6 | −189.36404 | 0.038 | 0.0119 |
| VASP | r2scan+rvv10 | 600 | H24O12 | 7.623 | 16 | −189.36406 | −0.232 | 0.0119 |
| VASP | r2scan+rvv10 (spin) | 500 | H24O12 | 7.799 | 6 | −189.14530 |  | 0.1302 |
| VASP | r2scan+rvv10 | 600 | H24O12 | 7.701 | 6 | −189.29032 | 0.011 | 0.0062 |
| VASP | r2scan+rvv10 | 600 | H24O12 | 7.701 | 18 | −189.29003 | −0.193 | 0.0065 |
| VASP | r2scan+rvv10 (spin) | 500 | H8O4 | 6.227 | 12 | −63.04217 |  | 0.1829 |
| VASP | r2scan+rvv10 | 600 | H8O4 | 6.064 | 12 | −63.09340 | 0.126 | 0.0226 |
| VASP | r2scan+rvv10 | 600 | H8O4 | 6.064 | 40 | −63.09294 | −0.169 | 0.0225 |
| VASP | r2scan+rvv10 (spin) | 500 | Zn1Au1 | 15.577 | 14 | −58.32017 |  | 0.0000 |
| VASP | r2scan+rvv10 | 600 | Zn1Au1 | 15.433 | 35 | −58.35325 | 0.052 | 0.0000 |
| VASP | r2scan+rvv10 (spin) | 500 | Zn1Au1 | 15.433 | 60 | −58.35394 |  | 0.0000 |
| VASP | r2scan+rvv10 | 500 | Zn1Au1 | 15.433 | 60 | −58.35394 |  | 0.0000 |
| VASP | r2scan+rvv10 | 600 | Zn1Au1 | 15.433 | 140 | −58.36257 | −0.174 | 0.0000 |
| VASP | r2scan+rvv10 (spin) | 500 | Rb1O3H5 | 9.579 | 12 | −61.48218 |  | 0.1414 |
| VASP | r2scan+rvv10 | 600 | Rb1O3H5 | 9.508 | 9 | −61.50542 | 0.019 | 0.0094 |
| VASP | r2scan+rvv10 | 600 | Rb1O3H5 | 9.508 | 36 | −61.50583 | −0.147 | 0.0107 |
| VASP | r2scan+rvv10 | 600 | C1H4 | 390.000 | 1 | −24.65855 | −0.006 | 0.0013 |
| VASP | r2scan+rvv10 | 600 | C1H4 | 390.000 | 1 | −24.65856 | −0.006 | 0.0012 |
